# A swap for S111: LiSn2Pd2Cl9

Its self-consistent runs, the preliminary ones and those for corrections included. Energies and band edges depend on the cutoff and k-points, and different programs and functionals share no zero. A gap that is reported also takes in k-points off these meshes
| Program | Functional | Cutoff (eV) | Cell | Å³/atom | k-points | Energy (eV) | Band edges on its mesh (eV) | Pressure (GPa) | Largest force (eV/Å) |
| --- | --- | --- | --- | --- | --- | --- | --- | --- | --- |
| Our DFT code | r2scan+rvv10 | 500 | Li1Pd2Sn2Cl9 | 24.203 | 14 | −36007.08124 | 4.2157 5.6880 | −0.002 | 0.0258 |
| Our DFT code | r2scan+rvv10 | 500 | Li1Pd2Sn2Cl9 | 24.206 | 14 | −36007.08158 | 4.2187 5.6808 | 0.005 | 0.0041 |
| Our DFT code | r2scan+rvv10 | 500 | Li1Pd2Sn2Cl9 | 24.206 | 39 | −36007.08159 | 4.2280 5.6170 | 0.005 | 0.0040 |
| Our DFT code | r2scan+rvv10 | 500 | Sn10Li5Pd10Cl45 | 24.206 | 4 | −180035.12963 | 4.2319 5.6805 | 0.144 | 0.0126 |
| Our DFT code | r2scan+rvv10 (spin) | 500 | Sn10Li5Pd10Cl45 | 24.206 | 4 | −180035.12963 | 4.2319 5.6805 | 0.144 | 0.0126 |
| Our DFT code | r2scan+rvv10 | 500 | Pd10Li5Sn10Cl45 | 24.206 | 4 | −180034.88216 | 4.2628 5.5282 | −0.059 | 0.0171 |
| Our DFT code | r2scan+rvv10 (spin) | 500 | Pd10Li5Sn10Cl45 | 24.206 | 4 | −180034.88216 | 4.2628 5.5281 | −0.059 | 0.0172 |
| Our DFT code | r2scan+rvv10 (spin) | 500 | Pd10Li5Sn10Cl45 | 24.206 | 4 | −180034.88216 | 4.2628 5.5281 | −0.059 | 0.0171 |
| Our DFT code | r2scan+rvv10 | 500 | Pd10Li5Sn10Cl45 | 24.206 | 4 | −180034.70737 | 4.2670 5.4401 | −0.040 | 0.0138 |
| Our DFT code | r2scan+rvv10 (spin) | 500 | Pd10Li5Sn10Cl45 | 24.206 | 4 | −180034.70737 | 4.2670 5.4401 | −0.040 | 0.0138 |
| Our DFT code | r2scan+rvv10 | 500 | Sn10Li5Pd10Cl45 | 24.206 | 4 | −180034.54578 | 4.2817 5.6367 | 0.229 | 0.0093 |
| Our DFT code | r2scan+rvv10 (spin) | 500 | Sn10Li5Pd10Cl45 | 24.206 | 4 | −180034.54578 | 4.2818 5.6367 | 0.229 | 0.0093 |
| Our DFT code | r2scan+rvv10 (spin) | 500 | Sn10Li5Pd10Cl45 | 24.206 | 4 | −180034.54578 | 4.2817 5.6367 | 0.229 | 0.0093 |
| Our DFT code | r2scan+rvv10 | 500 | Li1Pd2Sn2Cl9 | 24.206 | 18 | −36007.08159 | 4.2165 5.6981 | 0.005 | 0.0040 |
| Our DFT code | r2scan+rvv10 | 500 | Li1Pd2Sn2Cl9 | 24.206 | 14 | −36007.08158 | 4.2187 5.6808 |  |  |
| Our DFT code | r2scan+rvv10 | 500 | Li1Pd2Sn2Cl9 | 24.206 | 12 | −36007.08162 | 4.2161 5.7084 | 0.005 | 0.0039 |
| Our DFT code | r2scan+rvv10 | 500 | Pd10Li5Sn10Cl45 | 24.206 | 6 | −180034.88162 | 4.2614 5.5221 | −0.059 | 0.0171 |
| Our DFT code | r2scan+rvv10 | 500 | Li5Pd10Sn10Cl45 | 24.206 | 4 | −180035.40794 | 4.2151 5.7078 | 0.005 | 0.0110 |
